# A search under pressure: BaReMo5

DFT here is VASP in r²SCAN+rVV10.

P1 at 20 GPa, as DFT relaxed it:
P21/m; a 6.153, b 3.079, c 35.894, α 90.0, β 92.4, γ 90.0
Ba 2e 0.024 0.250 0.575
Ba 2e 0.250 0.250 0.497
Ba 2e 0.484 0.750 0.425
Re 2e 0.328 0.750 0.807
Re 2e 0.286 0.750 0.639
Re 2e 0.786 0.750 0.638
Mo 2e 0.087 0.250 0.849
Mo 2e 0.066 0.250 0.763
Mo 2e 0.307 0.750 0.722
Mo 2e 0.045 0.250 0.677
Mo 2e 0.454 0.750 0.323
Mo 2e 0.433 0.750 0.237
Mo 2e 0.849 0.750 0.893
Mo 2e 0.411 0.750 0.151
Mo 2e 0.651 0.250 0.107
Mo 2e 0.391 0.750 0.065
Mo 2e 0.630 0.250 0.021
Mo 2e 0.870 0.750 0.979
Mo 2e 0.109 0.250 0.935
Mo 2e 0.828 0.750 0.807
Mo 2e 0.807 0.750 0.722
Ba has 12 neighbours at 3.03–3.63 Å; Re has 9 or 14 neighbours at 2.57–3.15 Å; Mo has 14 neighbours at 2.57–3.63 Å.

VASP's OSZICAR for P1 at 20 GPa, and the stress from its OUTCAR, to which the script adds a correction for the finite basis (the Pulay stress):
       N       E                     dE             d eps       ncg     rms          rms(c)
DAV:   1    -0.310330795509E+04   -0.31033E+04   -0.24104E+03 27550   0.205E+02    0.114E+02
DAV:   2    -0.159527667966E+04    0.15080E+04   -0.26371E+03 27880   0.118E+02    0.122E+02
DAV:   3    -0.144798203338E+04    0.14729E+03   -0.24040E+03 30230   0.113E+02    0.790E+01
DAV:   4    -0.128432307795E+04    0.16366E+03   -0.91367E+02 28280   0.866E+01    0.505E+01
DAV:   5    -0.126705602269E+04    0.17267E+02   -0.26874E+02 27940   0.412E+01    0.696E+01
DAV:   6    -0.127764572337E+04   -0.10590E+02   -0.74393E+01 26070   0.309E+01    0.757E+01
DAV:   7    -0.127976637609E+04   -0.21207E+01   -0.20774E+01 28890   0.116E+01    0.783E+01
DAV:   8    -0.127977069153E+04   -0.43154E-02   -0.55304E+00 26420   0.622E+00    0.801E+01
DAV:   9    -0.128005896109E+04   -0.28827E+00   -0.10338E+01 25970   0.102E+01    0.621E+01
DAV:  10    -0.127983487674E+04    0.22408E+00   -0.10628E+01 26190   0.151E+01    0.360E+01
DAV:  11    -0.128481205803E+04   -0.49772E+01   -0.22803E+01 24690   0.121E+01    0.603E+01
DAV:  12    -0.128140973574E+04    0.34023E+01   -0.19346E+01 26670   0.993E+00    0.377E+01
DAV:  13    -0.127875197841E+04    0.26578E+01   -0.25829E+00 26260   0.514E+00    0.306E+01
DAV:  14    -0.127627710690E+04    0.24749E+01   -0.34984E+00 27780   0.514E+00    0.233E+01
DAV:  15    -0.127409414502E+04    0.21830E+01   -0.76519E+00 27820   0.840E+00    0.117E+01
DAV:  16    -0.127413904247E+04   -0.44897E-01   -0.23266E+00 28690   0.469E+00    0.130E+01
DAV:  17    -0.127419252717E+04   -0.53485E-01   -0.20838E+00 27830   0.508E+00    0.218E+01
DAV:  18    -0.127388739830E+04    0.30513E+00   -0.16420E+00 27730   0.360E+00    0.137E+01
DAV:  19    -0.127380983000E+04    0.77568E-01   -0.27814E-01 24390   0.208E+00    0.799E+00
DAV:  20    -0.127379482412E+04    0.15006E-01   -0.26594E-01 25365   0.159E+00    0.525E+00
DAV:  21    -0.127380584732E+04   -0.11023E-01   -0.46522E-02 27740   0.781E-01    0.433E+00
DAV:  22    -0.127380669552E+04   -0.84820E-03   -0.71608E-03 30590   0.194E-01    0.395E+00
DAV:  23    -0.127380367705E+04    0.30185E-02   -0.32604E-03 24800   0.203E-01    0.391E+00
DAV:  24    -0.127379589709E+04    0.77800E-02   -0.14788E-02 27050   0.369E-01    0.284E+00
DAV:  25    -0.127379588353E+04    0.13558E-04   -0.54648E-02 26100   0.980E-01    0.112E+00
DAV:  26    -0.127379546226E+04    0.42127E-03   -0.10169E-02 24020   0.330E-01    0.115E+00
DAV:  27    -0.127379394704E+04    0.15152E-02   -0.13252E-03 27680   0.140E-01    0.977E-01
DAV:  28    -0.127379166858E+04    0.22785E-02   -0.44722E-03 25490   0.268E-01    0.764E-01
DAV:  29    -0.127379050529E+04    0.11633E-02   -0.28081E-03 28810   0.196E-01    0.501E-01
DAV:  30    -0.127378951656E+04    0.98873E-03   -0.39343E-03 28710   0.145E-01    0.372E-01
DAV:  31    -0.127378956294E+04   -0.46383E-04   -0.14910E-03 26600   0.191E-01    0.376E-01
DAV:  32    -0.127378973721E+04   -0.17427E-03   -0.10207E-03 28365   0.944E-02    0.320E-01
DAV:  33    -0.127378936678E+04    0.37043E-03   -0.16301E-03 24310   0.163E-01    0.271E-01
DAV:  34    -0.127378945273E+04   -0.85951E-04   -0.63248E-04 26250   0.793E-02    0.259E-01
DAV:  35    -0.127378943166E+04    0.21077E-04   -0.63863E-05 14410   0.472E-02    0.221E-01
DAV:  36    -0.127378939743E+04    0.34224E-04   -0.72537E-05 17195   0.319E-02    0.194E-01
DAV:  37    -0.127378940029E+04   -0.28548E-05   -0.12285E-05 11030   0.195E-02
   1 F= -.12737894E+04 E0= -.12737358E+04  d E =-.107169E+00
  in kB     193.65124   193.56730   193.55748     0.00000     0.00000    -0.02752
  external pressure =      193.59 kB  Pullay stress =        0.00 kB

P2 at 20 GPa, as DFT relaxed it:
P-1; a 3.077, b 6.150, c 36.028, α 92.4, β 92.4, γ 90.0
Ba 2i 0.960 0.730 0.424
Ba 1g 0.000 0.500 0.500
Ba 2i 0.038 0.766 0.576
Ba 1f 0.500 0.000 0.500
Re 2i 0.346 0.423 0.192
Re 2i 0.429 0.465 0.361
Re 2i 0.429 0.965 0.361
Mo 2i 0.825 0.663 0.150
Mo 2i 0.868 0.685 0.236
Mo 2i 0.388 0.444 0.277
Mo 2i 0.910 0.706 0.322
Mo 2i 0.090 0.795 0.678
Mo 2i 0.132 0.816 0.764
Mo 2i 0.303 0.902 0.106
Mo 2i 0.175 0.838 0.850
Mo 2i 0.697 0.598 0.893
Mo 2i 0.218 0.859 0.935
Mo 2i 0.739 0.620 0.979
Mo 2i 0.260 0.880 0.021
Mo 2i 0.783 0.641 0.065
Mo 2i 0.346 0.923 0.192
Mo 2i 0.388 0.944 0.278
Ba has 10 to 14 neighbours at 3.05–3.64 Å; Re has 9 or 14 neighbours at 2.57–3.14 Å; Mo has 14 neighbours at 2.57–3.64 Å.

VASP's OSZICAR for P2 at 20 GPa, and the stress from its OUTCAR, to which the script adds a correction for the finite basis (the Pulay stress):
       N       E                     dE             d eps       ncg     rms          rms(c)
DAV:   1     0.135571389282E+05    0.13557E+05   -0.31101E+05 24015   0.221E+03
DAV:   2     0.103150782960E+04   -0.12526E+05   -0.11916E+05 25320   0.113E+03
DAV:   3    -0.136975970265E+04   -0.24013E+04   -0.23027E+04 37305   0.415E+02
DAV:   4    -0.163359844700E+04   -0.26384E+03   -0.24280E+03 39900   0.157E+02
DAV:   5    -0.167690393614E+04   -0.43305E+02   -0.38235E+02 40950   0.435E+01
DAV:   6    -0.168443513757E+04   -0.75312E+01   -0.69525E+01 45870   0.178E+01    0.142E+02
DAV:   7    -0.130689307713E+04    0.37754E+03   -0.16438E+02 33510   0.462E+01    0.151E+02
DAV:   8    -0.127843371653E+04    0.28459E+02   -0.73431E+01 38460   0.249E+01    0.118E+02
DAV:   9    -0.127951512365E+04   -0.10814E+01   -0.26735E+01 37305   0.163E+01    0.803E+01
DAV:  10    -0.127320255585E+04    0.63126E+01   -0.41637E+01 37635   0.200E+01    0.584E+01
DAV:  11    -0.127439446565E+04   -0.11919E+01   -0.12416E+01 36615   0.112E+01    0.397E+01
DAV:  12    -0.127409880708E+04    0.29566E+00   -0.11787E+00 44820   0.441E+00    0.397E+01
DAV:  13    -0.127372575534E+04    0.37305E+00   -0.10992E+00 39645   0.324E+00    0.325E+01
DAV:  14    -0.127317601469E+04    0.54974E+00   -0.39237E+00 39285   0.510E+00    0.283E+01
DAV:  15    -0.127361601622E+04   -0.44000E+00   -0.86419E-01 37920   0.268E+00    0.206E+01
DAV:  16    -0.127401368858E+04   -0.39767E+00   -0.23517E+00 33585   0.437E+00    0.131E+01
DAV:  17    -0.127390933516E+04    0.10435E+00   -0.58542E-01 40440   0.302E+00    0.780E+00
DAV:  18    -0.127385888329E+04    0.50452E-01   -0.26686E-01 43470   0.165E+00    0.698E+00
DAV:  19    -0.127385766266E+04    0.12206E-02   -0.49929E-02 38565   0.781E-01    0.601E+00
DAV:  20    -0.127383059047E+04    0.27072E-01   -0.84172E-02 37410   0.829E-01    0.532E+00
DAV:  21    -0.127382014919E+04    0.10441E-01   -0.67341E-02 39675   0.710E-01    0.428E+00
DAV:  22    -0.127381899100E+04    0.11582E-02   -0.14856E-02 38700   0.360E-01    0.385E+00
DAV:  23    -0.127381780641E+04    0.11846E-02   -0.23598E-03 42030   0.234E-01    0.369E+00
DAV:  24    -0.127381358194E+04    0.42245E-02   -0.11540E-02 36030   0.355E-01    0.292E+00
DAV:  25    -0.127381375477E+04   -0.17283E-03   -0.47006E-03 43920   0.197E-01    0.259E+00
DAV:  26    -0.127381306778E+04    0.68699E-03   -0.14407E-03 37830   0.153E-01    0.226E+00
DAV:  27    -0.127381279001E+04    0.27777E-03   -0.16004E-03 38655   0.130E-01    0.186E+00
DAV:  28    -0.127381231579E+04    0.47422E-03   -0.10357E-03 36750   0.113E-01    0.145E+00
DAV:  29    -0.127381227083E+04    0.44960E-04   -0.34306E-04 37815   0.637E-02    0.134E+00
DAV:  30    -0.127381213107E+04    0.13975E-03   -0.96298E-05 27345   0.397E-02    0.117E+00
DAV:  31    -0.127381189183E+04    0.23925E-03   -0.25243E-04 33870   0.499E-02    0.913E-01
DAV:  32    -0.127381184311E+04    0.48721E-04   -0.72855E-05 25155   0.321E-02    0.610E-01
DAV:  33    -0.127381178850E+04    0.54608E-04   -0.21543E-04 32610   0.480E-02    0.587E-01
DAV:  34    -0.127381173610E+04    0.52402E-04   -0.93222E-05 33270   0.405E-02    0.470E-01
DAV:  35    -0.127381173930E+04   -0.32031E-05   -0.77634E-06 16455   0.162E-02
   1 F= -.12738117E+04 E0= -.12737613E+04  d E =-.100878E+00
  in kB     192.33044   192.37167   192.04531     0.00567     0.02153     0.06652
  external pressure =      192.25 kB  Pullay stress =        0.00 kB

S837 at 20 GPa, as DFT relaxed it:
I4mm; a 3.077, b 3.077, c 71.408, α 90.0, β 90.0, γ 90.0
Ba 2a 0.500 0.500 0.015
Ba 2a 0.000 0.000 0.051
Ba 2a 0.500 0.500 0.088
Re 2a 0.000 0.000 0.464
Re 2a 0.500 0.500 0.312
Re 2a 0.000 0.000 0.120
Mo 2a 0.500 0.500 0.441
Mo 2a 0.500 0.500 0.484
Mo 2a 0.000 0.000 0.377
Mo 2a 0.500 0.500 0.398
Mo 2a 0.000 0.000 0.421
Mo 2a 0.000 0.000 0.334
Mo 2a 0.500 0.500 0.355
Mo 2a 0.000 0.000 0.248
Mo 2a 0.500 0.500 0.269
Mo 2a 0.000 0.000 0.291
Mo 2a 0.500 0.500 0.183
Mo 2a 0.000 0.000 0.205
Mo 2a 0.500 0.500 0.226
Mo 2a 0.500 0.500 0.139
Mo 2a 0.000 0.000 0.162
Ba has 12 or 13 neighbours at 3.08–3.65 Å; Re has 9 or 14 neighbours at 2.58–3.65 Å; Mo has 13 or 14 neighbours at 2.58–3.64 Å.

VASP's OSZICAR for S837 at 20 GPa, and the stress from its OUTCAR, to which the script adds a correction for the finite basis (the Pulay stress):
       N       E                     dE             d eps       ncg     rms          rms(c)
DAV:   1    -0.134923811538E+04   -0.13492E+04   -0.18040E+03 21420   0.189E+02    0.114E+02
DAV:   2    -0.100329505930E+04    0.34594E+03   -0.56341E+03 21630   0.137E+02    0.211E+02
DAV:   3    -0.628700081156E+03    0.37459E+03   -0.16237E+03 21020   0.171E+02    0.513E+01
DAV:   4    -0.731954575763E+03   -0.10325E+03   -0.11636E+03 22030   0.102E+02    0.829E+01
DAV:   5    -0.636151121502E+03    0.95803E+02   -0.36534E+02 22200   0.670E+01    0.511E+01
DAV:   6    -0.641640477628E+03   -0.54894E+01   -0.10251E+02 22850   0.373E+01    0.621E+01
DAV:   7    -0.641714183992E+03   -0.73706E-01   -0.30147E+01 22690   0.189E+01    0.618E+01
DAV:   8    -0.644227938056E+03   -0.25138E+01   -0.12337E+01 21500   0.146E+01    0.534E+01
DAV:   9    -0.643077396994E+03    0.11505E+01   -0.54644E+00 21980   0.827E+00    0.522E+01
DAV:  10    -0.643196611804E+03   -0.11921E+00   -0.17148E+00 22180   0.371E+00    0.493E+01
DAV:  11    -0.640898867427E+03    0.22977E+01   -0.35420E+00 20050   0.850E+00    0.408E+01
DAV:  12    -0.639859090695E+03    0.10398E+01   -0.13836E+00 21900   0.454E+00    0.366E+01
DAV:  13    -0.637591247660E+03    0.22678E+01   -0.51509E+00 20310   0.892E+00    0.123E+01
DAV:  14    -0.636977571663E+03    0.61368E+00   -0.70774E+00 20790   0.113E+01    0.245E+01
DAV:  15    -0.636755985006E+03    0.22159E+00   -0.13589E+00 19870   0.647E+00    0.181E+01
DAV:  16    -0.636749573176E+03    0.64118E-02   -0.23222E-01 21060   0.216E+00    0.165E+01
DAV:  17    -0.636724293728E+03    0.25279E-01   -0.42831E-02 22970   0.775E-01    0.165E+01
DAV:  18    -0.636441903395E+03    0.28239E+00   -0.38861E-01 20020   0.310E+00    0.148E+01
DAV:  19    -0.636411701127E+03    0.30202E-01   -0.28075E-01 22100   0.233E+00    0.152E+01
DAV:  20    -0.636366902440E+03    0.44799E-01   -0.15421E-01 20980   0.145E+00    0.113E+01
DAV:  21    -0.636371472999E+03   -0.45706E-02   -0.28530E-02 22490   0.845E-01    0.106E+01
DAV:  22    -0.636370876921E+03    0.59608E-03   -0.55491E-03 21060   0.305E-01    0.106E+01
DAV:  23    -0.636371169196E+03   -0.29227E-03   -0.56902E-03 19830   0.303E-01    0.107E+01
DAV:  24    -0.636361771097E+03    0.93981E-02   -0.78275E-02 18840   0.135E+00    0.732E+00
DAV:  25    -0.636348435724E+03    0.13335E-01   -0.39908E-02 22180   0.111E+00    0.560E+00
DAV:  26    -0.636345853934E+03    0.25818E-02   -0.89664E-03 21790   0.412E-01    0.526E+00
DAV:  27    -0.636346274025E+03   -0.42009E-03   -0.22470E-03 22240   0.223E-01    0.510E+00
DAV:  28    -0.636346260351E+03    0.13674E-04   -0.56967E-03 19120   0.377E-01    0.513E+00
DAV:  29    -0.636342224385E+03    0.40360E-02   -0.26437E-02 19760   0.794E-01    0.298E+00
DAV:  30    -0.636342710715E+03   -0.48633E-03   -0.58714E-03 20570   0.314E-01    0.292E+00
DAV:  31    -0.636342712875E+03   -0.21604E-05   -0.64169E-04 21330   0.102E-01    0.298E+00
DAV:  32    -0.636342752427E+03   -0.39552E-04   -0.11137E-04 15510   0.393E-02    0.299E+00
DAV:  33    -0.636342668529E+03    0.83898E-04   -0.20260E-05 10490   0.251E-02    0.299E+00
DAV:  34    -0.636341237712E+03    0.14308E-02   -0.37579E-03 19320   0.293E-01    0.210E+00
DAV:  35    -0.636340467583E+03    0.77013E-03   -0.51174E-03 21070   0.355E-01    0.230E+00
DAV:  36    -0.636340070440E+03    0.39714E-03   -0.91662E-04 20390   0.141E-01    0.206E+00
DAV:  37    -0.636339035379E+03    0.10351E-02   -0.41186E-04 19570   0.914E-02    0.183E+00
DAV:  38    -0.636338268241E+03    0.76714E-03   -0.24128E-04 21680   0.751E-02    0.177E+00
DAV:  39    -0.636336982604E+03    0.12856E-02   -0.61424E-04 21010   0.121E-01    0.142E+00
DAV:  40    -0.636336293867E+03    0.68874E-03   -0.48649E-04 22380   0.999E-02    0.128E+00
DAV:  41    -0.636334837205E+03    0.14567E-02   -0.18120E-03 20330   0.227E-01    0.892E-01
DAV:  42    -0.636334577231E+03    0.25997E-03   -0.12447E-03 23130   0.146E-01    0.621E-01
DAV:  43    -0.636334407001E+03    0.17023E-03   -0.63677E-04 20510   0.130E-01    0.251E-01
DAV:  44    -0.636334399030E+03    0.79715E-05   -0.16249E-04 21390   0.642E-02    0.186E-01
DAV:  45    -0.636334397074E+03    0.19560E-05   -0.15239E-05 10410   0.197E-02
   1 F= -.63633440E+03 E0= -.63630555E+03  d E =-.576852E-01
  in kB     193.50540   193.50540   193.29822     0.00000    -0.00000    -0.00000
  external pressure =      193.44 kB  Pullay stress =        0.00 kB

Re at 20 GPa, as DFT relaxed it:
P63/mmc; a 2.715, b 2.715, c 4.376, α 90.0, β 90.0, γ 120.0
Re 2d 0.333 0.667 0.750
Re has 12 neighbours at 2.69–2.71 Å.

VASP's OSZICAR for Re at 20 GPa, and the stress from its OUTCAR, to which the script adds a correction for the finite basis (the Pulay stress):
       N       E                     dE             d eps       ncg     rms          rms(c)
DAV:   1    -0.107675892589E+03   -0.10768E+03   -0.10600E+00  6800   0.993E+00    0.286E+01
DAV:   2    -0.107660509753E+03    0.15383E-01   -0.20772E-02  7576   0.115E+00    0.277E+01
DAV:   3    -0.107658048263E+03    0.24615E-02   -0.29984E-02  7084   0.127E+00    0.119E+01
DAV:   4    -0.107656925924E+03    0.11223E-02   -0.24366E-03  7104   0.507E-01    0.438E+00
DAV:   5    -0.107657024437E+03   -0.98513E-04   -0.13425E-04  7268   0.116E-01    0.152E+00
DAV:   6    -0.107657000161E+03    0.24276E-04   -0.16545E-05  7232   0.425E-02    0.301E-01
DAV:   7    -0.107656994311E+03    0.58496E-05   -0.82448E-07  6328   0.921E-03    0.385E-02
DAV:   8    -0.107656992920E+03    0.13912E-05   -0.45228E-08  3676   0.197E-03    0.234E-03
DAV:   9    -0.107656992570E+03    0.35005E-06   -0.65021E-09  3612   0.656E-04
   1 F= -.10765699E+03 E0= -.10765384E+03  d E =-.630866E-02
  in kB     180.25857   180.25857   212.21017    -0.00000     0.00000     0.00000
  external pressure =      190.91 kB  Pullay stress =        0.00 kB

Mo at 20 GPa, as DFT relaxed it:
Im-3m; a 3.081, b 3.081, c 3.081, α 90.0, β 90.0, γ 90.0
Mo 2a 0.000 0.000 0.000
Mo has 14 neighbours at 2.67–3.08 Å.

VASP's OSZICAR for Mo at 20 GPa, and the stress from its OUTCAR, to which the script adds a correction for the finite basis (the Pulay stress):
       N       E                     dE             d eps       ncg     rms          rms(c)
DAV:   1    -0.265856544617E+02   -0.26586E+02   -0.16041E-01  7672   0.362E+00    0.468E-01
DAV:   2    -0.265861210232E+02   -0.46656E-03   -0.29382E-03  9312   0.522E-01    0.225E-01
DAV:   3    -0.265864165022E+02   -0.29548E-03   -0.36628E-04  9248   0.219E-01    0.626E-02
DAV:   4    -0.265864595901E+02   -0.43088E-04   -0.32587E-05  7576   0.492E-02    0.239E-02
DAV:   5    -0.265864649925E+02   -0.54024E-05   -0.63935E-06  7072   0.176E-02    0.420E-03
DAV:   6    -0.265864661479E+02   -0.11555E-05   -0.29201E-07  7752   0.439E-03    0.147E-03
DAV:   7    -0.265864660130E+02    0.13491E-06   -0.54732E-08  4920   0.235E-03
   1 F= -.26586466E+02 E0= -.26584578E+02  d E =-.377632E-02
  in kB     191.87718   191.87718   191.87718     0.00000     0.00000     0.00000
  external pressure =      191.88 kB  Pullay stress =        0.00 kB

Ba at 20 GPa, as DFT relaxed it:
Fm-3m; a 4.705, b 4.705, c 4.705, α 90.0, β 90.0, γ 90.0
Ba 4b 0.500 0.000 0.000
Ba has 12 neighbours at 3.33 Å.

VASP's OSZICAR for Ba at 20 GPa, and the stress from its OUTCAR, to which the script adds a correction for the finite basis (the Pulay stress):
       N       E                     dE             d eps       ncg     rms          rms(c)
DAV:   1    -0.260251185510E+02   -0.26025E+02   -0.27891E-01  5024   0.178E+00    0.991E-01
DAV:   2    -0.260250355345E+02    0.83016E-04   -0.44890E-03  6800   0.218E-01    0.526E-01
DAV:   3    -0.260249202601E+02    0.11527E-03   -0.15501E-03  6144   0.134E-01    0.731E-02
DAV:   4    -0.260249505719E+02   -0.30312E-04   -0.31531E-05  7232   0.202E-02    0.244E-02
DAV:   5    -0.260249660291E+02   -0.15457E-04   -0.23631E-05  6176   0.173E-02    0.596E-03
DAV:   6    -0.260249651412E+02    0.88793E-06   -0.38519E-07  6240   0.215E-03    0.321E-03
DAV:   7    -0.260249649584E+02    0.18274E-06   -0.20337E-07  5872   0.153E-03
   1 F= -.26024965E+02 E0= -.26022732E+02  d E =-.446538E-02
  in kB     194.92096   194.92096   194.92096    -0.00000     0.00000     0.00000
  external pressure =      194.92 kB  Pullay stress =        0.00 kB
